# Inelastic neutron scattering: VBSO3, polymorph S65

The nominal charges in VBSO3 are V +5, B +3, S -2 and O -2.

Inelastic neutron scattering of polymorph S65: peaks of a powder's coherent one-phonon spectrum at 20 K, from the learned potential's phonons, averaged over Q from 2 to 10 1/Å
A peak is a bin, 1.30 meV wide, that stands over three combined standard errors above the dip between it and any higher one. The search starts after the first bin that lies wholly above 0.1 THz, and at most the ten highest are listed.
| Energy (meV) | THz | S (fm² per meV and atom) | Standard error of S over ten batches of directions |
| --- | --- | --- | --- |
| 9.7 | 2.35 | 0.0749 | ±0.0012 |
| 17.5 | 4.23 | 0.0845 | ±0.0016 |
| 22.7 | 5.48 | 0.0735 | ±0.0020 |
| 31.7 | 7.68 | 0.0411 | ±0.0009 |
| 36.9 | 8.93 | 0.0275 | ±0.0010 |
| 52.5 | 12.69 | 0.0263 | ±0.0008 |
| 56.4 | 13.63 | 0.0282 | ±0.0011 |
| 78.4 | 18.95 | 0.0361 | ±0.0009 |
| 86.2 | 20.83 | 0.0258 | ±0.0007 |
| 88.8 | 21.46 | 0.0224 | ±0.0008 |

Limits and warnings
The bars cover the sampling alone. Incoherent scattering, absorption, scattering by several phonons and the modes' widths are left out, as is which Q and E an instrument can reach.
No separate long-range electric term is added to the phonons, so the splitting of longitudinal from transverse optical modes is missing at Γ and rough near it.
Neutrons are strongly absorbed by natural B, and that absorption is left out.
The potential has no spins, and magnetic scattering is left out.

Wall time and hardware
The phonons, the pair distributions and the neutron spectra together, in the learned potential, for S65 (24 atoms in the cell): 43 s on one H100 and 20 CPU cores, both shared with up to five other calculations.
